# Excerpts of the DFT runs: LiSn2Pd2Cl9

Calculated with VASP (r²SCAN+rVV10).

The nominal charges in LiSn2Pd2Cl9 are Li +1, Sn +2, Pd +2 and Cl -1.

VASP, the last line of OSZICAR for every state that had DFT:
polymorph S1, state S1, 14 atoms: 1 F= -.16187566E+03 E0= -.16187566E+03  d E =-.819884E-14
    E0 / atoms = -161.87566 / 14 = -11.56255 eV
polymorph S3, state S3, 28 atoms: 1 F= -.32367314E+03 E0= -.32367314E+03  d E =-.205129E-14
    E0 / atoms = -323.67314 / 28 = -11.55975 eV
polymorph S2, state S2, 56 atoms: 1 F= -.64729921E+03 E0= -.64729921E+03  d E =-.717317E-59
    E0 / atoms = -647.29921 / 56 = -11.55891 eV
polymorph S4, state S4, 42 atoms: 1 F= -.48545844E+03 E0= -.48545844E+03  d E =-.105390E-16
    E0 / atoms = -485.45844 / 42 = -11.55853 eV
polymorph S6, state S6, 42 atoms: 1 F= -.48544755E+03 E0= -.48544755E+03  d E =-.105806E-44
    E0 / atoms = -485.44755 / 42 = -11.55828 eV
polymorph S5, state S5, 42 atoms: 1 F= -.48542033E+03 E0= -.48542033E+03  d E =-.278521E-17
    E0 / atoms = -485.42033 / 42 = -11.55763 eV
polymorph S7, state S7, 28 atoms: 1 F= -.32360790E+03 E0= -.32360790E+03  d E =-.116517E-55
    E0 / atoms = -323.60790 / 28 = -11.55742 eV
polymorph S8, state S8, 28 atoms: 1 F= -.32359376E+03 E0= -.32359376E+03  d E =-.312980E-55
    E0 / atoms = -323.59376 / 28 = -11.55692 eV
polymorph S10, state S10, 28 atoms: 1 F= -.32357825E+03 E0= -.32357825E+03  d E =-.852754E-59
    E0 / atoms = -323.57825 / 28 = -11.55637 eV
polymorph S10, state S9, 28 atoms: 1 F= -.32357089E+03 E0= -.32357089E+03  d E =-.459429E-35
    E0 / atoms = -323.57089 / 28 = -11.55610 eV
polymorph S44, state S44, 14 atoms: 1 F= -.16173887E+03 E0= -.16173887E+03  d E =-.252742E-13
    E0 / atoms = -161.73887 / 14 = -11.55278 eV
polymorph S111, state S111, 14 atoms: 1 F= -.16173704E+03 E0= -.16173704E+03  d E =-.201194E-67
    E0 / atoms = -161.73704 / 14 = -11.55265 eV
polymorph S157, state S157, 14 atoms: 1 F= -.16160417E+03 E0= -.16160417E+03  d E =-.714028E-19
    E0 / atoms = -161.60417 / 14 = -11.54316 eV
The same for the competing phases that are in no reaction up to 1200 K:
ClLi (a lone molecule), 2 atoms: 1 F= -.11703143E+02 E0= -.11703143E+02  d E =-.400575E-47
    E0 / atoms = -11.70314 / 2 = -5.85157 eV

VASP's OSZICAR for state S1:
       N       E                     dE             d eps       ncg     rms          rms(c)
DAV:   1    -0.161871613097E+03   -0.16187E+03   -0.27784E+00  7192   0.141E+01    0.274E+00
DAV:   2    -0.161870244164E+03    0.13689E-02   -0.24221E-01  8280   0.516E+00    0.174E+00
DAV:   3    -0.161874219266E+03   -0.39751E-02   -0.64425E-02  8528   0.258E+00    0.724E-01
DAV:   4    -0.161876345094E+03   -0.21258E-02   -0.19220E-02  8120   0.116E+00    0.325E-01
DAV:   5    -0.161875911659E+03    0.43343E-03   -0.18115E-03  8512   0.518E-01    0.207E-01
DAV:   6    -0.161875724961E+03    0.18670E-03   -0.95691E-04  8168   0.203E-01    0.770E-02
DAV:   7    -0.161875694171E+03    0.30790E-04   -0.21434E-04  8048   0.141E-01    0.340E-02
DAV:   8    -0.161875670331E+03    0.23840E-04   -0.10362E-05  4448   0.541E-02    0.179E-02
DAV:   9    -0.161875657927E+03    0.12404E-04   -0.47776E-06  3504   0.398E-02    0.641E-03
DAV:  10    -0.161875659605E+03   -0.16778E-05   -0.31357E-06  3152   0.408E-02
   1 F= -.16187566E+03 E0= -.16187566E+03  d E =-.819884E-14

VASP's OUTCAR for state S1, positions and forces, with the atoms in the order Li Cl Cl Cl Cl Cl Cl Cl Cl Cl Pd Pd Sn Sn:
 POSITION                                       TOTAL-FORCE (eV/Angst)
 -----------------------------------------------------------------------------------
      4.41293      2.65073      6.91537        -0.004031      0.004329      0.004935
      8.51214      2.02599      7.57991        -0.000655     -0.001259     -0.001970
      6.16705      2.60974      5.19866         0.003961     -0.000035     -0.000622
      6.58992      5.90048      3.74066        -0.000567      0.000396      0.003333
      3.70298      5.05193      6.41380         0.000731      0.000262     -0.005987
      5.58743      4.11929      0.82161        -0.000339     -0.000696     -0.005564
      3.02982      2.85245      3.48368         0.001348     -0.001675      0.003970
      5.38321      3.47217      8.95664         0.007101      0.002727      0.001570
      3.17893      6.38854      1.86795         0.004692     -0.002779      0.003680
      6.95665      6.41544      7.36944         0.001162     -0.001194     -0.002529
      7.44567      5.35312      1.41589        -0.009209      0.006432     -0.008031
      6.70646      2.14646      1.25915        -0.007565      0.000440      0.001806
      4.80263      6.05517      8.25541         0.001686     -0.000469      0.003565
      5.13956      1.88209      3.18309         0.001683     -0.006478      0.001842
 -----------------------------------------------------------------------------------
    total drift:                               -0.006163      0.003443     -0.004021
